# More states and competing phases in DFT: TlPPo3

DFT here is VASP in r²SCAN+rVV10.

TlPo3, as DFT relaxed it:
Pmmn (origin choice 1); a 9.565, b 12.959, c 7.146, α 90.0, β 90.0, γ 90.0
Tl 2b 0.000 0.500 0.916
Tl 4e 0.000 0.154 0.691
Po 8g 0.767 0.177 0.170
Po 4f 0.775 0.500 0.455
Po 2a 0.000 0.000 0.115
Po 4e 0.000 0.664 0.320
Tl has 8 Po at 3.46–4.09 Å; Po–Po contacts of 3.10–3.22 Å.

The relaxation of TlPo3 on the coarser k-mesh, printed by the script:
step    energy/eV  volume/Å³  force/(eV/Å)  pressure/GPa  cycles
   1  -1375.72423    901.899        0.2199        -0.625       9
   2  -1375.72527    883.955        0.2361        -0.087      11
   3  -1375.71951    879.229         0.304         0.675      13
   4  -1375.80276     885.57        0.2409        -0.078      12
   5  -1375.66702     881.72        0.5328         0.696      12
   6   -1375.8035    895.026        0.3047        -0.474      11
   7  -1375.77025    890.013        0.3317         0.222      11
   8  -1375.71031    877.751         0.676         0.549      11
   9  -1375.85962    880.621        0.1842         0.068      11
  10  -1375.85448    888.423        0.1754         0.249      11
  11   -1375.8941    887.145         0.055        -0.096      11
  12  -1375.89606    886.063        0.0455         0.027      12
  13  -1375.89979    885.729         0.007        -0.003      12

VASP's OSZICAR for TlPo3, on the final 5×4×3 k-mesh:
       N       E                     dE             d eps       ncg     rms          rms(c)
DAV:   1    -0.137597691444E+04   -0.13760E+04   -0.60833E+00 11936   0.158E+01    0.161E+00
DAV:   2    -0.137596449638E+04    0.12418E-01   -0.57615E-01 12392   0.111E+01    0.956E-01
DAV:   3    -0.137597309208E+04   -0.85957E-02   -0.14668E-01 12120   0.348E+00    0.494E-01
DAV:   4    -0.137597531347E+04   -0.22214E-02   -0.17024E-02 12680   0.168E+00    0.217E-01
DAV:   5    -0.137597595702E+04   -0.64355E-03   -0.35547E-03 12904   0.541E-01    0.577E-02
DAV:   6    -0.137597600163E+04   -0.44611E-04   -0.52825E-04 12904   0.169E-01    0.269E-02
DAV:   7    -0.137597601183E+04   -0.10200E-04   -0.87900E-05 10604   0.933E-02    0.116E-02
DAV:   8    -0.137597601758E+04   -0.57498E-05   -0.58367E-06  5016   0.282E-02
   1 F= -.13759760E+04 E0= -.13759577E+04  d E =-.365857E-01

TlPo2, as DFT relaxed it:
Cmcm; a 10.955, b 9.917, c 4.296, α 90.0, β 90.0, γ 90.0
Tl 4c 0.000 0.353 0.250
Po 8g 0.736 0.624 0.250
Tl has 8 Po at 3.45–3.94 Å.

The relaxation of TlPo2 on the coarser k-mesh, printed by the script:
step   energy/eV  volume/Å³  force/(eV/Å)  pressure/GPa  cycles
   1  -340.82983    248.761        0.0878        -0.928       9
   2  -340.84868    243.803        0.0883        -0.438      10
   3  -340.88021    240.535        0.0206        -0.031      10
   4  -340.92076    237.621        0.1571         0.205      10
   5   -340.9268    234.503        0.2291         0.391      10
   6  -340.93826    235.335        0.1468         0.295      10
   7   -340.9494    235.767        0.0852         0.145      11
   8  -340.95639    234.903        0.0477          0.02      10
   9  -340.95761    234.383        0.0197         0.015      10
  10  -340.95794    234.186        0.0181         0.013      11
  11  -340.95809    233.934        0.0162         0.019      11
  12  -340.95837    232.608        0.0083         0.117       9
  13  -340.95851    233.389         0.004         0.031      10

VASP's OSZICAR for TlPo2, on the final 8×5×5 k-mesh:
       N       E                     dE             d eps       ncg     rms          rms(c)
DAV:   1    -0.340943315626E+03   -0.34094E+03   -0.17610E+00  7800   0.207E+01    0.925E-01
DAV:   2    -0.340932050671E+03    0.11265E-01   -0.13171E-01  9472   0.549E+00    0.441E-01
DAV:   3    -0.340931980556E+03    0.70115E-04   -0.18927E-02  8944   0.184E+00    0.161E-01
DAV:   4    -0.340932434687E+03   -0.45413E-03   -0.15480E-03  9480   0.410E-01    0.424E-02
DAV:   5    -0.340932477586E+03   -0.42899E-04   -0.15776E-04  9120   0.109E-01    0.117E-02
DAV:   6    -0.340932484066E+03   -0.64803E-05   -0.17185E-05  7584   0.704E-02    0.316E-03
DAV:   7    -0.340932485891E+03   -0.18251E-05   -0.12484E-06  3864   0.192E-02    0.182E-03
DAV:   8    -0.340932488443E+03   -0.25519E-05   -0.88112E-07  3928   0.152E-02    0.384E-04
DAV:   9    -0.340932488510E+03   -0.67266E-07   -0.46930E-07  3800   0.113E-02
   1 F= -.34093249E+03 E0= -.34092485E+03  d E =-.152796E-01

Tl2Po, as DFT relaxed it:
P3; a 8.455, b 8.455, c 5.157, α 90.0, β 90.0, γ 120.0
Tl 3d 0.936 0.624 0.029
Tl 3d 0.066 0.354 0.663
Po 1a 0.000 0.000 0.316
Po 1c 0.667 0.333 0.463
Po 1b 0.333 0.667 0.248
Tl has 4 Po at 3.26–3.90 Å.

The relaxation of Tl2Po on the coarser k-mesh, printed by the script:
step   energy/eV  volume/Å³  force/(eV/Å)  pressure/GPa  cycles
   1  -494.00847    353.926        0.0449        -1.566      10
   2  -494.06526    346.891        0.1161        -1.225      11
   3  -494.15278     333.53        0.1487        -0.561      10
   4   -494.2013    324.699        0.1497        -0.127      10
   5  -494.20174    316.447         0.235         0.367      10
   6  -494.22886    319.566        0.1041         0.165      11
   7  -494.24893    317.224        0.0898         0.295      10
   8  -494.26167    315.619        0.0488         0.257      10
   9  -494.26472    318.144        0.0413         0.058      11
  10  -494.26532    319.222        0.0139         0.009      11

VASP's OSZICAR for Tl2Po, on the final 5×3×3 k-mesh:
       N       E                     dE             d eps       ncg     rms          rms(c)
DAV:   1    -0.494288465834E+03   -0.49429E+03   -0.31030E+00  3048   0.236E+01    0.142E+00
DAV:   2    -0.494240145061E+03    0.48321E-01   -0.33871E-01  3746   0.699E+00    0.641E-01
DAV:   3    -0.494237736943E+03    0.24081E-02   -0.58019E-02  3440   0.248E+00    0.242E-01
DAV:   4    -0.494238513507E+03   -0.77656E-03   -0.40249E-03  3444   0.726E-01    0.111E-01
DAV:   5    -0.494238762123E+03   -0.24862E-03   -0.84772E-04  3616   0.253E-01    0.232E-02
DAV:   6    -0.494238753776E+03    0.83466E-05   -0.76310E-05  3434   0.113E-01    0.988E-03
DAV:   7    -0.494238757990E+03   -0.42139E-05   -0.21034E-05  2250   0.505E-02    0.478E-03
DAV:   8    -0.494238761517E+03   -0.35275E-05   -0.29259E-06  1570   0.233E-02    0.268E-03
DAV:   9    -0.494238764936E+03   -0.34184E-05   -0.14703E-06  1346   0.157E-02    0.902E-04
DAV:  10    -0.494238765288E+03   -0.35181E-06   -0.80647E-07  1352   0.132E-02
   1 F= -.49423877E+03 E0= -.49423877E+03  d E =-.306412E-12

Tl3Po2, as DFT relaxed it:
P-3m1; a 5.489, b 5.489, c 7.174, α 90.0, β 90.0, γ 120.0
Tl 1a 0.000 0.000 0.000
Tl 2d 0.667 0.333 0.675
Po 2d 0.667 0.333 0.223
Tl has 4 or 6 Po at 3.25–3.55 Å.

The relaxation of Tl3Po2 on the coarser k-mesh, printed by the script:
step   energy/eV  volume/Å³  force/(eV/Å)  pressure/GPa  cycles
   1  -276.25451    197.974        0.2741        -1.398       9
   2  -276.28692    194.036        0.2279        -0.999       9
   3  -276.33999    185.691        0.0713         0.316      10
   4  -276.34272    187.347        0.0193        -0.026      10
   5  -276.34314    187.204        0.0089         0.009      11

VASP's OSZICAR for Tl3Po2, on the final 7×7×5 k-mesh:
       N       E                     dE             d eps       ncg     rms          rms(c)
DAV:   1    -0.276366500063E+03   -0.27637E+03   -0.13535E+00  4950   0.188E+01    0.888E-01
DAV:   2    -0.276355251197E+03    0.11249E-01   -0.14777E-01  5720   0.522E+00    0.409E-01
DAV:   3    -0.276354801461E+03    0.44974E-03   -0.14147E-02  5820   0.168E+00    0.174E-01
DAV:   4    -0.276355200950E+03   -0.39949E-03   -0.69338E-04  5832   0.245E-01    0.544E-02
DAV:   5    -0.276355249397E+03   -0.48447E-04   -0.11628E-04  5480   0.905E-02    0.761E-03
DAV:   6    -0.276355252560E+03   -0.31628E-05   -0.13652E-05  4576   0.673E-02    0.298E-03
DAV:   7    -0.276355253338E+03   -0.77876E-06   -0.72821E-07  2368   0.181E-02
   1 F= -.27635525E+03 E0= -.27634896E+03  d E =-.125781E-01

Tl4Po3, as DFT relaxed it:
C2/m; a 12.342, b 5.459, c 7.151, α 90.0, β 90.9, γ 90.0
Tl 4i 0.577 0.500 0.809
Tl 4i 0.721 0.500 0.355
Po 4i 0.856 0.500 0.872
Po 2d 0.500 0.000 0.500
Tl has 4 or 7 Po at 3.31–3.89 Å; Po–Po contacts of 3.22 Å.

The relaxation of Tl4Po3 on the coarser k-mesh, printed by the script:
step   energy/eV  volume/Å³  force/(eV/Å)  pressure/GPa  cycles
   1  -388.06017    264.353         0.234        -1.819      10
   2  -388.10177     259.08        0.2548         -1.45      10
   3  -388.18544    252.308        0.1755        -0.693      10
   4  -388.23248     248.08        0.1539        -0.223      10
   5  -388.25922    244.656        0.1771         0.108      10
   6   -388.2689    243.279        0.1345         0.159      10
   7  -388.27608    242.906        0.0733         0.084      11
   8  -388.28492    242.189         0.061        -0.005      10
   9  -388.29115    241.038        0.0698        -0.017      10
  10  -388.29556    239.982         0.069         0.079      10
  11  -388.29951    240.006        0.0533         0.104      11
  12  -388.30227    240.465        0.0351         0.111       9
  13  -388.30334    240.754        0.0295           0.1       9
  14  -388.30345    241.429        0.0161        -0.084      11
  15  -388.30379     240.85        0.0079        -0.041      11

VASP's OSZICAR for Tl4Po3, on the final 5×4×3 k-mesh:
       N       E                     dE             d eps       ncg     rms          rms(c)
DAV:   1    -0.388303533243E+03   -0.38830E+03   -0.22824E+00  6022   0.220E+01    0.114E+00
DAV:   2    -0.388279757161E+03    0.23776E-01   -0.23161E-01  7092   0.618E+00    0.504E-01
DAV:   3    -0.388278923995E+03    0.83317E-03   -0.28260E-02  6802   0.206E+00    0.209E-01
DAV:   4    -0.388279715887E+03   -0.79189E-03   -0.17062E-03  6756   0.388E-01    0.712E-02
DAV:   5    -0.388279852121E+03   -0.13623E-03   -0.32141E-04  6954   0.125E-01    0.124E-02
DAV:   6    -0.388279855995E+03   -0.38734E-05   -0.29430E-05  5962   0.738E-02    0.384E-03
DAV:   7    -0.388279858262E+03   -0.22677E-05   -0.21467E-06  2894   0.192E-02    0.275E-03
DAV:   8    -0.388279862955E+03   -0.46931E-05   -0.10644E-06  2662   0.153E-02    0.453E-04
DAV:   9    -0.388279863080E+03   -0.12467E-06   -0.63991E-07  2638   0.117E-02
   1 F= -.38827986E+03 E0= -.38827986E+03  d E =-.138817E-08

Tl7Po5, as DFT relaxed it:
C2/m; a 15.638, b 4.736, c 12.820, α 90.0, β 115.0, γ 90.0
Tl 4i 0.686 0.000 0.311
Tl 4i 0.049 0.000 0.789
Tl 4i 0.333 0.000 0.959
Tl 2d 0.000 0.500 0.500
Po 4i 0.875 0.000 0.556
Po 4i 0.173 0.500 0.772
Po 2a 0.000 0.000 0.000
Tl has 4 to 6 Po at 3.08–3.68 Å.

The relaxation of Tl7Po5 on the coarser k-mesh, printed by the script:
step   energy/eV  volume/Å³  force/(eV/Å)  pressure/GPa  cycles
   1  -664.19556    457.371        0.2955        -1.563      10
   2  -664.27882    448.272        0.2982        -1.087      10
   3  -664.23593    431.602        0.6658         0.379      11
   4  -664.34213    436.774        0.3382        -0.386      10
   5   -664.3998    429.655        0.1666         0.174      10
   6  -664.24452    425.513         0.608         0.773      11
   7  -664.41624    431.533         0.178        -0.039      10
   8  -664.42713    430.306        0.0779        -0.013      10
   9  -664.43047    430.049         0.043         0.051      10
  10  -664.43273    429.328         0.035         0.078      11
  11  -664.43295    430.178        0.0363         0.037      10
  12  -664.43421    430.303        0.0181         0.003      11

VASP's OSZICAR for Tl7Po5, on the final 8×5×3 k-mesh:
       N       E                     dE             d eps       ncg     rms          rms(c)
DAV:   1    -0.664458255740E+03   -0.66446E+03   -0.35155E+00 20224   0.204E+01    0.139E+00
DAV:   2    -0.664403924506E+03    0.54331E-01   -0.40821E-01 22920   0.655E+00    0.662E-01
DAV:   3    -0.664403906294E+03    0.18212E-04   -0.73479E-02 21424   0.246E+00    0.294E-01
DAV:   4    -0.664405215158E+03   -0.13089E-02   -0.54264E-03 21256   0.741E-01    0.140E-01
DAV:   5    -0.664405583588E+03   -0.36843E-03   -0.11037E-03 22364   0.247E-01    0.251E-02
DAV:   6    -0.664405594337E+03   -0.10749E-04   -0.80130E-05 20308   0.112E-01    0.980E-03
DAV:   7    -0.664405598254E+03   -0.39171E-05   -0.17655E-05 15252   0.461E-02    0.410E-03
DAV:   8    -0.664405603854E+03   -0.55999E-05   -0.23610E-06  9196   0.191E-02    0.173E-03
DAV:   9    -0.664405605708E+03   -0.18539E-05   -0.12165E-06  8860   0.143E-02
   1 F= -.66440561E+03 E0= -.66439464E+03  d E =-.219384E-01

TlP5, as DFT relaxed it:
Pmc21; a 6.481, b 6.929, c 12.184, α 90.0, β 90.0, γ 90.0
Tl 2b 0.500 0.015 0.341
Tl 2a 0.000 0.777 0.500
P 2b 0.500 0.354 0.042
P 2b 0.500 0.389 0.217
P 4c 0.250 0.212 0.611
P 4c 0.253 0.406 0.761
P 2a 0.000 0.615 0.729
P 2a 0.000 0.830 0.858
P 2a 0.000 0.657 0.009
P 2b 0.500 0.338 0.511
Tl has 9 neighbours at 2.99–4.12 Å (uncounted ones from 3.60); P has 2 to 4 neighbours at 2.14–3.06 Å (uncounted ones from 3.14).

The relaxation of TlP5 on the coarser k-mesh, printed by the script:
step   energy/eV  volume/Å³  force/(eV/Å)  pressure/GPa  cycles
   1  -388.55814    580.451        0.2284        -0.667       9
   2  -388.64984    568.902        0.2255        -0.328       9
   3  -388.74398    558.007        0.1835        -0.194       9
   4  -388.77963    541.965         0.049          0.19       9
   5  -388.77671    543.582        0.0533         0.156       9
   6  -388.78637    548.219        0.0248        -0.084      10
   7  -388.78759    545.512         0.021         0.069       9
   8  -388.97937    545.512        0.1738         0.006       9
   9  -388.96106    556.489        0.1685        -0.539      15
  10  -389.02139    546.712        0.0557         0.014       9
  11  -389.02322    547.086        0.0081         0.046       9

VASP's OSZICAR for TlP5, on the final 4×4×2 k-mesh:
       N       E                     dE             d eps       ncg     rms          rms(c)
DAV:   1    -0.388974561338E+03   -0.38897E+03   -0.58415E+00  6144   0.127E+01    0.414E+00
DAV:   2    -0.389006600340E+03   -0.32039E-01   -0.41748E-01  7048   0.424E+00    0.348E+00
DAV:   3    -0.389024781003E+03   -0.18181E-01   -0.62281E-02  7088   0.178E+00    0.256E-01
DAV:   4    -0.389023194874E+03    0.15861E-02   -0.85385E-03  7088   0.881E-01    0.328E-01
DAV:   5    -0.389023220827E+03   -0.25953E-04   -0.79378E-04  6472   0.132E-01    0.131E-01
DAV:   6    -0.389023235157E+03   -0.14330E-04   -0.85807E-05  6088   0.643E-02    0.605E-02
DAV:   7    -0.389023224051E+03    0.11106E-04   -0.15256E-05  3264   0.432E-02    0.677E-03
DAV:   8    -0.389023225671E+03   -0.16198E-05   -0.88045E-06  3048   0.186E-02
   1 F= -.38902323E+03 E0= -.38902323E+03  d E =-.581352E-32

Further known sources of error: an incomplete relaxation.
